# Thermal expansion and heat capacity: FrMnCl3, polymorph S24

The nominal charges in FrMnCl3 are Fr +1, Mn +2 and Cl -1.

Thermal expansion and heat capacity of polymorph S24, from harmonic phonons in PET-MAD
| At 300 K | Value | Error bar | The bar covers |
| --- | --- | --- | --- |
| Volume expansion, first order (10⁻⁶/K) | 121.6 | ±64.0 | supercell, mesh and strain |
| Grüneisen parameter, αBV/Cv | 1.43 | ±0.75 | supercell, mesh and strain |
| Cp (J/(K mol of atoms)) | 25.47 | ±1.15 | supercell, mesh and strain; the expansion's bar |
| Vibrational entropy (J/(K mol of atoms)) | 40.62 | ±0.08 | supercell, mesh and strain |
| Static bulk modulus (GPa) | 14.9 | ±0.2 | supercell, mesh and strain |
| Cp (J/(g K)) | 0.331 | ±0.015 | supercell, mesh and strain; the expansion's bar |
| Debye temperature of the hot limit, from the mean square frequency (K) | 340 | not calculated | nothing |

Linear expansion of S24 at 300 K, to first order (10⁻⁶/K)
| Run | Along a | Along b | Along c | Least principal value | Middle | Greatest |
| --- | --- | --- | --- | --- | --- | --- |
| Main | 84.1 | 27.3 | 7.4 | −57.7 | 81.4 | 97.9 |
| Repeated with other settings | 48.6 | 68.9 | −60.4 | −94.5 | 49.1 | 102.9 |

Against temperature
| T (K) | Volume expansion, first order (10⁻⁶/K) | Volume expansion, quasi-harmonic over volume (10⁻⁶/K) | Cp, first order (J/(g K)) | Bulk modulus, quasi-harmonic over volume (GPa) |
| --- | --- | --- | --- | --- |
| 100 | 111.0 | none | 0.224 | none |
| 200 | 119.5 | none | 0.302 | none |
| 300 | 121.6 | none | 0.331 | none |

Sources of the error bar on the first-order volume expansion of S24, added in quadrature
| Source | Arithmetic | Change (10⁻⁶/K) |
| --- | --- | --- |
| supercell, mesh and strain | 57.51 − 121.55 | −64.04 |

Limits and warnings
No bar covers anharmonicity beyond the quasi-harmonic level or the functional's error.
For S24 the route over volume gave too little to compare with, so the expansion's bar lacks the two theories' difference, which may be its largest part.
For these phonons DFT's structure of S24 was relaxed afresh in PET-MAD, which changed it by −5.1% in volume and up to 1.46 Å in an atom's place. The phonons are those of the result, which can differ from the search's structure too.
The potential has no spins, so magnetic order, its heat capacity and its coupling to the lattice are left out.
In S24 58% of the rms force at 300 K isn't harmonic, so its values at that temperature and above are rough.
For Fr in S24 53% of the rms force isn't harmonic at 100 K, so that element's motion is rough from there.
No separate long-range electric term is added to the phonons, so the splitting of longitudinal from transverse optical modes is missing at Γ and rough near it.
Values above room temperature assume that the phase survives.

Potential
The potential here is PET-MAD (pet-mad-s v1.6.0), an open one that learned r²SCAN and covers these elements. It has no spin–orbit coupling, and no bar covers that. Fr is given a mass of 223.02, and the heat and damage of radioactive decay are left out.

Wall time and hardware
The relaxation and the phonons at rest, under strain and at each volume, with their tests, in PET-MAD, for S24 (15 atoms in the cell): 591 s on 60 CPU cores, of which the potential used 32.


